# The study of a defect in HSE06 for S8: In4TeCl16

Its self-consistent runs, the preliminary ones and those for corrections included. Energies and band edges depend on the cutoff and k-points, and different programs and functionals share no zero. A gap that is reported also takes in k-points off these meshes
| Program | Functional | Cutoff (eV) | Cell | Å³/atom | k-points | Energy (eV) | Band edges on its mesh (eV) | Pressure (GPa) | Largest force (eV/Å) |
| --- | --- | --- | --- | --- | --- | --- | --- | --- | --- |
| Our DFT code | r2scan+rvv10 | 500 | In8Te2Cl32 | 29.818 | 6 | −93568.44029 | 1.4233 4.8008 | 0.038 | 0.0282 |
| Our DFT code | r2scan+rvv10 | 500 | In8Te2Cl32 | 30.026 | 6 | −93568.44368 | 1.3574 4.7645 | 0.000 | 0.0015 |
| Our DFT code | r2scan+rvv10 | 500 | In8Te2Cl32 | 30.026 | 13 | −93568.44367 | 1.3574 4.7194 | 0.000 | 0.0015 |
| Our DFT code | r2scan (the frozen core as stored) | 500 | In8Te2Cl32 | 30.026 | 6 | −93608.32874 | 1.3563 4.7750 | 0.607 | 0.0426 |
| Our DFT code | r2scan (the frozen core as stored) | 500 | In8Te2Cl32 | 30.026 | 13 | −93608.32872 | 1.3563 4.7356 | 0.607 | 0.0426 |
| Our DFT code | r2scan (the frozen core as stored) | 500 | In8Te2Cl32 | 30.026 | 13 | −93608.32872 | 1.3563 4.7356 |  |  |
| Our DFT code | hse06 (the frozen core as stored) | 500 | In8Te2Cl32 | 30.026 | 4 | −93389.85832 | 0.9957 4.9867 |  |  |
| Our DFT code | r2scan (the frozen core as stored) | 500 | In8Te2Cl32 | 30.026 | 6 | −93608.32873 | 1.3563 4.7750 | 0.607 | 0.0426 |
| VASP | r2scan | 330 | In8Te2Cl32 | 30.026 | 6 | −475.58053 |  | 0.489 | 0.0466 |
| VASP | r2scan+rvv10 | 330 | In8Te2Cl32 | 30.026 | 6 | −465.28719 |  | −0.066 | 0.0289 |
| Our DFT code | r2scan | 500 | In8Te2Cl32 | 30.026 | 6 | −93608.44106 | 1.3618 4.7801 | 0.614 | 0.0384 |
| Our DFT code | r2scan | 500 | In8Te2Cl32 | 30.026 | 13 | −93608.44104 | 1.3618 4.7414 | 0.614 | 0.0384 |
| Our DFT code | r2scan | 500 | In8Te2Cl32 | 30.026 | 6 | −93608.44106 | 1.3618 4.7801 |  |  |

Its other runs
| Program | Run | Functional | Cutoff or basis | Atoms | k-mesh | Charge | Energy (eV) | Levels round the gap (eV) |
| --- | --- | --- | --- | --- | --- | --- | --- | --- |
| VASP | supercell | pbesol | 300 eV | 84 | one point |  | −272.71187 | −0.325 −0.225 2.823 2.944 |
| VASP | supercell | pbesol | 300 eV | 83 | one point | +1 | −270.42442 | −0.842 −0.727 1.656 2.030 |
| VASP | supercell | pbesol | 300 eV | 83 | one point | +1 | −269.84721 | −0.216 −0.120 2.161 2.594 |
| VASP | supercell | pbesol | 300 eV | 83 | one point | +1 | −269.86769 | −0.238 −0.138 2.157 2.601 |
| VASP | supercell | pbesol | 300 eV | 83 | one point | -1 | −267.90040 | 0.128 1.851 2.670 2.833 |
| VASP | supercell | pbesol | 300 eV | 83 | one point |  | −269.35150 | −0.316 0.600 2.783 2.875; −0.385 −0.300 1.222 2.794 |
| VASP | supercell | pbesol | 300 eV | 83 | one point |  | −269.34958 | −0.307 0.574 2.789 2.875; −0.380 −0.288 1.198 2.800 |
| VASP | supercell | pbesol | 300 eV | 83 | one point |  | −268.85019 | −0.194 1.114 2.282 2.805; −0.449 −0.167 1.681 2.320 |
| VASP | supercell | r2scan+rvv10 | 330 eV | 84 | one point |  | −930.54405 | −0.138 −0.020 3.423 3.514 |
| VASP | supercell | r2scan+rvv10 | 330 eV | 83 | one point | +1 | −924.52141 | −0.749 −0.545 2.175 2.587 |
| VASP | supercell | r2scan+rvv10 | 330 eV | 83 | one point | -1 | −921.39568 | 0.373 2.075 3.362 3.478 |
| VASP | supercell | r2scan+rvv10 | 330 eV | 83 | one point |  | −923.20389 | −0.115 0.574 3.377 3.503; −0.199 −0.088 1.710 3.401 |
| VASP | supercell | pbesol | 300 eV | 84 | one point |  | −272.71213 | −0.338 −0.238 2.808 2.944 |
| VASP | supercell | hse06 | 330 eV | 83 | one point | +1 | −317.41068 | −1.212 −0.986 2.467 2.850 |
| VASP | supercell | hse06 | 330 eV | 84 | one point |  | −319.82934 | −0.536 −0.408 3.687 3.807 |
| VASP | supercell | hse06 | 330 eV | 83 | one point |  | −315.94356 | −0.525 0.103 3.629 3.776; −0.616 −0.494 1.875 3.651 |
| VASP | supercell | hse06 | 330 eV | 83 | one point | -1 | −314.21556 | −0.023 1.631 3.600 3.767 |
